# A search for the first reaction for S8: Fe2CN2O

Its self-consistent runs, the preliminary ones and those for corrections included. Energies and band edges depend on the cutoff and k-points, and different programs and functionals share no zero
| Program | Functional | Cutoff (eV) | Cell | Å³/atom | k-points | Energy (eV) | Pressure (GPa) | Largest force (eV/Å) |
| --- | --- | --- | --- | --- | --- | --- | --- | --- |
| VASP | r2scan+rvv10 (spin) | 500 | N4 | 22.291 | 15 | −36.05273 |  | 0.8849 |
| VASP | r2scan+rvv10 | 600 | N4 | 20.298 | 9 | −36.10098 | 0.019 | 0.0264 |
| VASP | r2scan+rvv10 | 600 | N4 | 20.020 | 9 | −36.10134 | 0.048 | 0.0305 |
| VASP | r2scan+rvv10 | 600 | N4 | 20.020 | 39 | −36.10165 | −0.016 | 0.0299 |
| VASP | r2scan+rvv10 (spin) | 500 | Fe1N1 | 9.249 | 16 | −24.28731 |  | 0.0000 |
| VASP | r2scan+rvv10 (spin) | 600 | Fe1N1 | 9.149 | 47 | −24.37479 | 0.122 | 0.0000 |
| VASP | r2scan+rvv10 (spin) | 600 | Fe1N1 | 9.149 | 47 | −24.37478 | 0.127 | 0.0000 |
| VASP | r2scan+rvv10 (spin) | 500 | Fe1N1 | 9.149 | 84 | −24.30149 |  | 0.0000 |
| VASP | r2scan+rvv10 | 500 | Fe1N1 | 9.149 | 84 | −24.30149 |  | 0.0000 |
| VASP | r2scan+rvv10 (spin) | 500 | Fe2N2 | 9.149 | 144 | −48.42836 |  | 0.0000 |
| VASP | r2scan+rvv10 | 500 | Fe1N1 | 9.149 | 104 | −24.29823 |  | 0.0000 |
| VASP | r2scan+rvv10 (spin) | 500 | Fe2N2 | 9.149 | 144 | −48.59631 |  | 0.0002 |
| VASP | r2scan+rvv10 (spin) | 500 | Fe4N4 | 9.149 | 89 | −97.19384 |  | 0.0000 |
| VASP | r2scan+rvv10 | 500 | Fe1N1 | 9.149 | 119 | −24.29937 |  | 0.0000 |
| VASP | r2scan+rvv10 (spin) | 500 | Fe4N4 | 9.149 | 98 | −97.19507 |  | 0.0007 |
| VASP | r2scan+rvv10 (spin) | 500 | Fe4N4 | 9.149 | 111 | −97.19343 |  | 0.0062 |
| VASP | r2scan+rvv10 | 500 | Fe1N1 | 9.149 | 145 | −24.29866 |  | 0.0000 |
| VASP | r2scan+rvv10 (spin) | 500 | Fe1N1 | 10.441 | 72 | −23.88337 |  | 0.0000 |
| VASP | r2scan+rvv10 (spin) | 500 | Fe2N2 | 10.441 | 100 | −49.00031 |  | 0.0000 |
| VASP | r2scan+rvv10 (spin) | 600 | Fe2N2 | 10.825 | 30 | −49.18834 | −0.010 | 0.0000 |
| VASP | r2scan+rvv10 (spin) | 600 | Fe2N2 | 10.807 | 30 | −49.18868 | 0.009 | 0.0000 |
| VASP | r2scan+rvv10 (spin) | 600 | Fe2N2 | 10.807 | 245 | −49.18965 | 0.109 | 0.0000 |
| VASP | r2scan+rvv10 | 600 | Fe1N1 | 9.149 | 195 | −24.37834 | 0.110 | 0.0000 |
| VASP | r2scan+rvv10 (spin) | 500 | Fe1N1 | 10.808 | 72 | −23.89356 |  | 0.0000 |
| VASP | r2scan+rvv10 (spin) | 500 | Fe2N2 | 10.808 | 100 | −49.03293 |  | 0.0000 |
| VASP | r2scan+rvv10 (spin) | 500 | Fe2N2 | 10.808 | 98 | −48.71783 |  | 1.1766 |
| VASP | r2scan+rvv10 (spin) | 600 | Fe2N2 | 10.903 | 28 | −49.03655 | −0.090 | 0.0397 |
| VASP | r2scan+rvv10 (spin) | 600 | Fe2N2 | 10.903 | 58 | −49.03649 | −0.085 | 0.0393 |
| VASP | r2scan+rvv10 (spin) | 500 | Fe6O8 | 10.751 | 4 | −159.30043 |  | 0.0158 |
| VASP | r2scan+rvv10 (spin) | 600 | Fe6O8 | 10.684 | 8 | −159.68650 | 0.069 | 0.0109 |
| VASP | r2scan+rvv10 | 500 | Fe6O8 | 10.684 | 10 | −150.12414 |  | 0.5144 |
| VASP | r2scan+rvv10 (spin) | 500 | Fe6O8 | 10.684 | 10 | −159.29487 |  | 0.0166 |
| VASP | r2scan+rvv10 (spin) | 500 | Fe6O8 | 10.684 | 18 | −159.90878 |  | 0.4779 |
| VASP | r2scan+rvv10 (spin) | 500 | Fe6O8 | 10.684 | 10 | −160.63191 |  | 0.5366 |
| VASP | r2scan+rvv10 (spin) | 600 | Fe6O8 | 10.342 | 8 | −161.18674 | −0.220 | 0.0021 |
| VASP | r2scan+rvv10 (spin) | 600 | Fe6O8 | 10.342 | 20 | −161.19272 | −0.548 | 0.0293 |
| VASP | r2scan+rvv10 (spin) | 500 | Al2N2 | 10.408 | 21 | −38.05245 |  | 0.0016 |
| VASP | r2scan+rvv10 | 600 | Al2N2 | 10.348 | 15 | −38.04971 | 0.057 | 0.0006 |
| VASP | r2scan+rvv10 | 600 | Al2N2 | 10.348 | 56 | −38.05494 | 0.065 | 0.0033 |
| VASP | r2scan+rvv10 (spin) | 500 | Al1N1 | 10.434 | 16 | −18.97749 |  | 0.0000 |
| VASP | r2scan+rvv10 | 600 | Al1N1 | 10.376 | 10 | −18.97318 | 0.041 | 0.0000 |
| VASP | r2scan+rvv10 | 600 | Al1N1 | 10.376 | 47 | −18.97982 | 0.050 | 0.0000 |
| VASP | r2scan+rvv10 (spin) | 500 | Al2N2 | 9.799 | 21 | −37.62397 |  | 0.0000 |
| VASP | r2scan+rvv10 | 600 | Al2N2 | 9.641 | 15 | −37.63010 | 0.262 | 0.0000 |
| VASP | r2scan+rvv10 | 600 | Al2N2 | 9.641 | 48 | −37.63108 | 0.267 | 0.0000 |
| VASP | r2scan+rvv10 (spin) | 500 | Al4O6 | 8.514 | 13 | −95.09788 |  | 0.0294 |
| VASP | r2scan+rvv10 | 600 | Al4O6 | 8.441 | 10 | −95.10422 | 0.030 | 0.0027 |
| VASP | r2scan+rvv10 | 600 | Al4O6 | 8.441 | 32 | −95.10554 | 0.064 | 0.0028 |
| VASP | r2scan+rvv10 (spin) | 500 | Fe2N2 | 9.892 | 21 | −47.95422 |  | 0.6244 |
| VASP | r2scan+rvv10 (spin) | 600 | Fe2N2 | 9.209 | 24 | −48.27716 | 0.269 | 0.0051 |
| VASP | r2scan+rvv10 (spin) | 600 | Fe2N2 | 9.201 | 24 | −48.27719 | 0.289 | 0.0010 |
| VASP | r2scan+rvv10 (spin) | 500 | Fe2N2 | 9.209 | 64 | −48.10618 |  | 0.1181 |
| VASP | r2scan+rvv10 | 500 | Fe2N2 | 9.209 | 64 | −48.10619 |  | 0.1168 |
| VASP | r2scan+rvv10 (spin) | 500 | Fe2N2 | 9.209 | 64 | −48.10618 |  | 0.1180 |
| VASP | r2scan+rvv10 (spin) | 500 | Fe4N4 | 9.209 | 100 | −96.13787 |  | 0.7965 |
| VASP | r2scan+rvv10 | 500 | Fe2N2 | 9.209 | 76 | −48.10175 |  | 0.2082 |
| VASP | r2scan+rvv10 (spin) | 500 | Fe4N4 | 9.209 | 100 | −96.41500 |  | 0.1872 |
| VASP | r2scan+rvv10 (spin) | 500 | Fe4N4 | 9.209 | 58 | −96.20117 |  | 0.1547 |
| VASP | r2scan+rvv10 | 500 | Fe2N2 | 9.209 | 80 | −48.10076 |  | 0.1528 |
| VASP | r2scan+rvv10 (spin) | 500 | Fe8N8 | 9.209 | 56 | −192.96241 |  | 0.3089 |
| VASP | r2scan+rvv10 (spin) | 500 | Fe2N2 | 10.509 | 64 | −47.64510 |  | 0.3422 |
| VASP | r2scan+rvv10 (spin) | 500 | Fe2N2 | 10.509 | 64 | −48.30857 |  | 1.2241 |
| VASP | r2scan+rvv10 (spin) | 500 | Fe4N4 | 10.509 | 80 | −97.18745 |  | 0.9866 |
| VASP | r2scan+rvv10 (spin) | 500 | Fe2N2 | 10.509 | 64 | −47.64344 |  | 0.3989 |
| VASP | r2scan+rvv10 (spin) | 600 | Fe8N8 | 10.937 | 12 | −196.48118 | 0.028 | 0.0046 |
| VASP | r2scan+rvv10 (spin) | 600 | Fe8N8 | 10.940 | 12 | −196.48316 | 0.067 | 0.0055 |
| VASP | r2scan+rvv10 (spin) | 600 | Fe4N4 | 10.954 | 24 | −98.18368 | 0.075 | 0.0197 |
| VASP | r2scan+rvv10 (spin) | 600 | Fe4N4 | 10.961 | 16 | −98.18805 | −0.026 | 0.0096 |
| VASP | r2scan+rvv10 (spin) | 600 | Fe2N2 | 11.176 | 24 | −48.77610 | 0.001 | 0.0126 |
| VASP | r2scan+rvv10 (spin) | 600 | Fe8N8 | 10.940 | 30 | −196.48268 | −0.023 | 0.0060 |
| VASP | r2scan+rvv10 (spin) | 600 | Fe4N4 | 10.961 | 52 | −98.18451 | −0.018 | 0.0086 |
| VASP | r2scan+rvv10 (spin) | 500 | Fe2N2 | 10.940 | 56 | −47.61835 |  | 0.2284 |
| VASP | r2scan+rvv10 (spin) | 500 | Fe2N2 | 10.940 | 56 | −48.43897 |  | 1.1967 |
| VASP | r2scan+rvv10 (spin) | 500 | Fe4N4 | 10.940 | 72 | −97.27843 |  | 1.0286 |
| VASP | r2scan+rvv10 (spin) | 500 | Fe8N8 | 10.940 | 56 | −195.85544 |  | 0.1720 |
| VASP | r2scan+rvv10 (spin) | 500 | Fe2N2 | 10.940 | 76 | −47.62039 |  | 0.2106 |
| VASP | r2scan+rvv10 (spin) | 500 | Fe4N4 | 10.940 | 72 | −97.87004 |  | 0.2216 |
| VASP | r2scan+rvv10 (spin) | 600 | Fe2N2 | 11.173 | 24 | −48.77828 | −0.015 | 0.0126 |
| VASP | r2scan+rvv10 (spin) | 600 | Fe2N2 | 11.173 | 56 | −48.77708 | −0.053 | 0.0129 |
| VASP | r2scan+rvv10 (spin) | 500 | Fe4O6 | 10.229 | 13 | −111.10627 |  | 0.0813 |
| VASP | r2scan+rvv10 (spin) | 600 | Fe4O6 | 10.246 | 13 | −111.38241 | 0.034 | 0.0098 |
| VASP | r2scan+rvv10 (spin) | 600 | Fe4O6 | 10.246 | 32 | −111.38109 | 0.055 | 0.0086 |
| VASP | r2scan+rvv10 | 500 | Fe4O6 | 10.246 | 16 | −105.29648 |  | 0.7255 |
| VASP | r2scan+rvv10 (spin) | 500 | Fe4O6 | 10.246 | 16 | −111.11300 |  | 0.0346 |
| VASP | r2scan+rvv10 (spin) | 500 | Fe4O6 | 10.246 | 16 | −112.62834 |  | 0.1561 |
| VASP | r2scan+rvv10 (spin) | 500 | Fe4O6 | 10.246 | 16 | −112.04522 |  | 0.2170 |
| VASP | r2scan+rvv10 (spin) | 500 | Fe4O6 | 10.246 | 16 | −111.85768 |  | 0.4342 |
| VASP | r2scan+rvv10 (spin) | 500 | Fe8O12 | 10.246 | 20 | −223.94568 |  | 0.2150 |
| VASP | r2scan+rvv10 (spin) | 500 | Fe8O12 | 10.246 | 20 | −224.32247 |  | 0.3780 |
| VASP | r2scan+rvv10 (spin) | 600 | Fe4O6 | 9.866 | 6 | −113.00784 | 0.116 | 0.0030 |
